# The insertion of one atom for Fr2Pd3: Fr3Pd5

Its self-consistent runs, the preliminary ones and those for corrections included. Energies and band edges depend on the cutoff and k-points, and different programs and functionals share no zero
| Program | Functional | Cutoff (eV) | Cell | Å³/atom | k-points | Energy (eV) | Pressure (GPa) | Largest force (eV/Å) |
| --- | --- | --- | --- | --- | --- | --- | --- | --- |
| VASP | r2scan+rvv10 | 600 | Fr6Pd10 | 33.442 | 10 | −581.29412 | 0.187 | 0.1788 |
| VASP | r2scan+rvv10 (spin) | 600 | Fr6Pd10 | 33.442 | 10 | −581.29411 | 0.190 | 0.1768 |
| VASP | r2scan+rvv10 (spin) | 600 | Fr6Pd10 | 33.442 | 10 | −581.29412 | 0.189 | 0.1774 |
| VASP | r2scan+rvv10 | 600 | Fr6Pd10 | 32.282 | 10 | −581.35219 | −0.023 | 0.0131 |
| VASP | r2scan+rvv10 | 600 | Fr6Pd10 | 32.282 | 38 | −581.53968 | −0.079 | 0.0363 |
| VASP | r2scan+rvv10 | 600 | Fr6Pd9 | 34.867 | 8 | −561.08719 | −0.006 | 0.0119 |
| VASP | r2scan+rvv10 | 600 | Fr6Pd9 | 34.867 | 24 | −561.22238 | 0.004 | 0.0386 |
| VASP | r2scan+rvv10 (spin) | 500 | Fr2Pd3 | 39.167 | 12 | −187.03340 |  | 0.0529 |
| VASP | r2scan+rvv10 | 600 | Fr2Pd3 | 34.993 | 18 | −187.04615 | 0.001 | 0.0167 |
| VASP | r2scan+rvv10 | 600 | Fr2Pd3 | 35.082 | 18 | −187.02482 | −0.026 | 0.0199 |
| VASP | r2scan+rvv10 (spin) | 500 | Fr2Pd3 | 35.082 | 43 | −187.02520 |  | 0.0616 |
| VASP | r2scan+rvv10 | 500 | Fr2Pd3 | 35.082 | 43 | −187.02520 |  | 0.0602 |
| VASP | r2scan+rvv10 | 600 | Fr2Pd3 | 35.082 | 82 | −187.09971 | −0.124 | 0.0605 |
